# A pull to the peak of the stress for F1-1: Na3Hg2HN6O19

Its self-consistent runs. A gap that is reported also takes in k-points off these meshes
| Program | Functional | Cutoff (eV) | Cell | Å³/atom | k-points | Energy (eV) | Band edges on its mesh (eV) | Pressure (GPa) | Largest force (eV/Å) |
| --- | --- | --- | --- | --- | --- | --- | --- | --- | --- |
| Our DFT code | r2scan+rvv10 | 500 | Na6Hg4N12H2O38 | 12.112 | 10 | −90413.02930 | 2.9871 5.9863 | −0.035 | 0.0031 |
| Our DFT code | r2scan+rvv10 | 500 | Na6Hg4N12H2O38 | 12.256 | 10 | −90413.01992 | 2.8662 5.8468 | −0.332 | 0.0014 |
| Our DFT code | r2scan+rvv10 | 500 | Na6Hg4N12H2O38 | 12.204 | 10 | −90413.02705 | 2.9154 5.9014 | −0.243 | 0.0012 |
| Our DFT code | r2scan+rvv10 | 500 | Na6Hg4N12H2O38 | 12.111 | 10 | −90413.02266 | 2.9925 5.9778 | −0.062 | 0.0021 |
| Our DFT code | r2scan+rvv10 | 500 | Na6Hg4N12H2O38 | 12.127 | 10 | −90413.03053 | 2.9779 5.9738 | −0.075 | 0.0031 |
| Our DFT code | r2scan+rvv10 | 500 | Na6Hg4N12H2O38 | 12.321 | 10 | −90412.93199 | 2.8444 5.7739 | −0.569 | 0.0027 |
| Our DFT code | r2scan+rvv10 | 500 | Na6Hg4N12H2O38 | 12.228 | 10 | −90412.94133 | 2.9138 5.8613 | −0.352 | 0.0024 |
| Our DFT code | r2scan+rvv10 | 500 | Na6Hg4N12H2O38 | 12.344 | 10 | −90412.66187 | 2.8519 5.7265 | −0.597 | 0.0015 |
| Our DFT code | r2scan+rvv10 | 500 | Na6Hg4N12H2O38 | 12.385 | 10 | −90412.66281 | 2.8169 5.6880 | −0.674 | 0.0016 |
| Our DFT code | r2scan+rvv10 | 500 | Na6Hg4N12H2O38 | 12.522 | 10 | −90412.27932 | 2.7698 5.5498 | −0.764 | 0.0012 |
| Our DFT code | r2scan+rvv10 | 500 | Na6Hg4N12H2O38 | 12.502 | 10 | −90412.30352 | 2.8012 5.6546 | −0.660 | 0.0129 |
| Our DFT code | r2scan+rvv10 | 500 | Na6Hg4N12H2O38 | 12.502 | 10 | −90412.30353 | 2.8012 5.6553 | −0.657 | 0.0016 |
| Our DFT code | r2scan+rvv10 | 500 | Na6Hg4N12H2O38 | 12.397 | 10 | −90412.31910 | 2.8883 5.7326 | −0.436 | 0.0016 |
| Our DFT code | r2scan+rvv10 | 500 | Na6Hg4N12H2O38 | 12.485 | 10 | −90412.32432 | 2.8167 5.6494 | −0.624 | 0.0026 |
| Our DFT code | r2scan+rvv10 | 500 | Na6Hg4N12H2O38 | 12.509 | 10 | −90412.32521 | 2.7994 5.6252 | −0.666 | 0.0019 |
| Our DFT code | r2scan+rvv10 | 500 | Na6Hg4N12H2O38 | 12.517 | 10 | −90412.32537 | 2.7939 5.6183 | −0.678 | 0.0018 |
| Our DFT code | r2scan+rvv10 | 500 | Na6Hg4N12H2O38 | 12.518 | 10 | −90412.32554 | 2.7931 5.6148 | −0.680 | 0.0019 |
| Our DFT code | r2scan+rvv10 | 500 | Na6Hg4N12H2O38 | 12.618 | 10 | −90411.89731 | 2.7390 5.5279 | −0.560 | 0.0021 |
| Our DFT code | r2scan+rvv10 | 500 | Na6Hg4N12H2O38 | 12.672 | 10 | −90411.96284 | 2.6945 5.5266 | −0.957 | 0.0098 |
| Our DFT code | r2scan+rvv10 | 500 | Na6Hg4N12H2O38 | 12.672 | 10 | −90411.96286 | 2.6945 5.5270 | −0.955 | 0.0021 |
| Our DFT code | r2scan+rvv10 | 500 | Na6Hg4N12H2O38 | 12.583 | 10 | −90411.98868 | 2.7439 5.6077 | −0.890 | 0.0025 |
| Our DFT code | r2scan+rvv10 | 500 | Na6Hg4N12H2O38 | 12.523 | 10 | −90411.99563 | 2.7944 5.6586 | −0.759 | 0.0020 |
| Our DFT code | r2scan+rvv10 | 500 | Na6Hg4N12H2O38 | 12.495 | 10 | −90411.99685 | 2.8135 5.6846 | −0.713 | 0.0017 |
| Our DFT code | r2scan+rvv10 | 500 | Na6Hg4N12H2O38 | 12.467 | 10 | −90411.99734 | 2.8316 5.7113 | −0.670 | 0.0022 |
| Our DFT code | r2scan+rvv10 | 500 | Na6Hg4N12H2O38 | 12.380 | 10 | −90412.12678 | 2.9174 5.7553 | −0.666 | 0.0755 |
| Our DFT code | r2scan+rvv10 | 500 | Na6Hg4N12H2O38 | 12.380 | 10 | −90412.12950 | 2.9082 5.7411 | −0.665 | 0.0020 |
| Our DFT code | r2scan+rvv10 | 500 | Na6Hg4N12H2O38 | 12.377 | 10 | −90412.24172 | 2.9126 5.7056 | −0.692 | 0.0024 |
| Our DFT code | r2scan+rvv10 | 500 | Na6Hg4N12H2O38 | 12.310 | 10 | −90412.24835 | 2.9503 5.7571 | −0.541 | 0.0021 |
| Our DFT code | r2scan+rvv10 | 500 | Na6Hg4N12H2O38 | 12.325 | 10 | −90412.24819 | 2.9383 5.7451 | −0.572 | 0.0025 |
